# Excerpts of the magnetic runs: Ca2GaBr3O10 (part 1 of 4)

These runs are our DFT code's, and start from VASP's structure. Unless another functional is named they are based on r²SCAN, with a Hubbard U where the polymorph has one.

The nominal charges in Ca2GaBr3O10 are Ca +2, Ga +1, Br +5 and O -2.

Starting structure, polymorph S1, as r²SCAN+rVV10 relaxed it
atoms  volume (Å³ an atom)
32     19.673

The state that goes on, after relaxation of the cell and atoms in r²SCAN+D4, polymorph S1
state    atoms  volume (Å³ an atom)  space group  E (eV)       gap (eV)  moments (μB)
start 1  32     20.239               P1           -42982.9755  2.037     O |m| 0.00 to 0.59

The primitive cell to which the supercells and wavevectors below refer, and its spins, polymorph S1
a =   5.5262   0.0015  -0.0546  (Å; length 5.527)
b =   2.7305   7.9553  -0.0087  (Å; length 8.411)
c =   2.3256   1.4660  14.7137  (Å; length 14.968)
element  fractional position   moment (μB)
O        0.0410 0.6738 0.8675  +0.57
O        0.6590 0.4741 0.8204  +0.57
O        0.9980 0.0969 0.0179  +0.57
O        0.8664 0.5856 0.0861  +0.57
O        0.4083 0.2834 0.0824  +0.57
O        0.4491 0.7769 0.9546  +0.57
O        0.7054 0.9035 0.1819  +0.54
O        0.3420 0.0857 0.8087  +0.57

Collinear spin orders in r²SCAN, polymorph S1, with each oxygen molecule as one spin at its centre: the lowest 14 of 58, each against parallel spins in its own supercell (rows of the matrix on the primitive cell)
supercell    spins             above parallel (meV a primitive cell)  gap (eV)
100/010/001  udduuddu          -41.178                                2.07
100/010/001  uddudduu          -38.408                                2.08
100/010/001  udduduuu          -38.401                                2.08
110/020/001  ddudududuudududu  -37.250                                2.09
110/020/001  dududududuududud  -36.065                                2.09
101/011/002  dududdddduuduuuu  -36.058                                2.09
100/011/002  dduududuuuddudud  -35.632                                2.06
100/010/001  uduuuddd          -35.388                                2.07
110/020/001  duududududdududu  -34.542                                2.10
100/011/002  uududduddduduudu  -33.961                                2.06
100/011/002  uuuudddddddduuud  -33.949                                2.06
100/011/002  duudddddudduuudu  -33.645                                2.06
110/020/001  dudududuudududud  -33.567                                2.09
100/010/001  uddddudu          -33.228                                2.07

The order that is called the lowest from here on, polymorph S1
udduuddu in 100/010/001


Our DFT code, HSE06, polymorph S1, the lowest order, run in supercell 100/010/001
Crystal: 32 atoms, lattice volume = 647.656 Å³
Magnetization: 0.0000 μB (114.0000 up, 114.0000 down)
Absolute magnetization: 16.4591 μB (∫|ρ↑−ρ↓|, with the PAW one-centre terms)
E sigma→0 (E₀):  -42875.827224 eV

Our DFT code, HSE06, polymorph S1, a rival (uddudduu in 100/010/001), run in supercell 100/010/001
Crystal: 32 atoms, lattice volume = 647.656 Å³
Magnetization: 0.0000 μB (114.0000 up, 114.0000 down)
Absolute magnetization: 16.4558 μB (∫|ρ↑−ρ↓|, with the PAW one-centre terms)
E sigma→0 (E₀):  -42875.826612 eV




The lowest order after its own relaxation in r²SCAN+D4, polymorph S1
state         atoms  volume (Å³ an atom)  space group  E (eV)        gap (eV)  moments (μB)
lowest order  32     20.116               P1           -42983.05164  2.066     O |m| 0.00 to 0.59


Our DFT code, the lowest of the runs with spin–orbit coupling, polymorph S1. Fully relativistic potentials give this energy a zero of its own
Magnetization: |M| = 0.0001 μB,  M = (+0.0001, -0.0000, +0.0000) μB
E sigma→0 (E₀):  -42952.828265 eV



Our DFT code, high-frequency dielectric response in HSE06, polymorph S1
The run left the spins that it started with, so it sets no share of exact exchange, and the final method is HSE06+D4.

On the structure relaxed in HSE06+D4, polymorph S1 (32 atoms, P1, 21.066 Å³ an atom). The gaps are between the points of a coarse k-mesh, and so are upper limits
method and order          E (eV)        gap (eV)  net moment (μB)  moments (μB)
HSE06+D4, lowest order    -42879.77432  3.54      0.0              O |m| 0.00 to 0.57
HSE06+D4, parallel spins  -42879.69944  3.531     12.0             O |m| 0.00 to 0.57
runs in which some moments turned over or changed size, to under a third, and which so ended in another state than they started in: that relaxation
the run started with parallel spins ended with some of them reversed
runs in which an O₂ molecule lost its spin, a fault of convergence that leaves the energy too high and can make the gap far too small: that relaxation

The lowest order's own cell after that relaxation, and its moments over 0.3 μB, polymorph S1. Some moments turned over or were lost in that relaxation, so this is no longer the lowest order
a =   5.5117  -0.0027  -0.0410  (Å; length 5.512)
b =   2.7173   7.9165  -0.0529  (Å; length 8.370)
c =   2.3523   1.3658  15.4239  (Å; length 15.662)
element  fractional position   moment (μB)
O        0.0842 0.7104 0.8465  +0.56
O        0.6686 0.4706 0.8139  -0.56
O        0.0057 0.0822 0.0265  -0.55
O        0.9325 0.5956 0.0686  +0.55
O        0.4420 0.2772 0.0949  +0.55
O        0.5199 0.7923 0.9591  -0.55
O        0.6891 0.8885 0.1891  -0.53
O        0.8114 0.5000 0.0910  +0.56
O        0.9169 0.0395 0.9715  -0.56
O        0.9376 0.7973 0.7979  +0.55
O        0.8084 0.4186 0.8694  -0.55
O        0.4901 0.8994 0.1641  -0.57
O        0.4018 0.2927 0.0211  +0.56
O        0.3918 0.7093 0.9960  -0.55

Starting structure, polymorph S36, as r²SCAN+rVV10 relaxed it
atoms  volume (Å³ an atom)
32     20.602

The state that goes on, after relaxation of the cell and atoms in r²SCAN+D4, polymorph S36
state    atoms  volume (Å³ an atom)  space group  E (eV)        gap (eV)  moments (μB)
start 1  32     21.075               P1           -42982.89824  1.988     O |m| 0.00 to 0.59

The primitive cell to which the supercells and wavevectors below refer, and its spins, polymorph S36
a =   5.5287   0.0054   0.0345  (Å; length 5.529)
b =  -2.7261   7.9310   0.1694  (Å; length 8.388)
c =   0.0593  -2.5273  15.3164  (Å; length 15.524)
element  fractional position   moment (μB)
O        0.6624 0.6083 0.0238  +0.57
O        0.9394 0.0551 0.8650  +0.57
O        0.7301 0.4837 0.2094  +0.54
O        0.2396 0.7705 0.0778  +0.57
O        0.5911 0.1089 0.0274  +0.57
O        0.2130 0.6446 0.8635  +0.58
O        0.1825 0.3053 0.0471  +0.57
O        0.4907 0.3392 0.8591  +0.57

Collinear spin orders in r²SCAN, polymorph S36, with each oxygen molecule as one spin at its centre: the lowest 14 of 58, each against parallel spins in its own supercell (rows of the matrix on the primitive cell)
supercell    spins             above parallel (meV a primitive cell)  gap (eV)
101/011/002  duuuuuuuuddddddd  -20.528                                2.05
100/010/001  uddduuuu          -20.385                                2.03
101/011/002  ddudduduuuduudud  -19.978                                2.04
100/010/001  uududduu          -19.425                                2.03
101/011/002  ddduduuuuudduddd  -19.290                                2.03
100/020/001  dddduduuduuuuudd  -19.162                                2.02
100/010/001  udduuudd          -18.737                                2.02
100/010/001  udduuduu          -18.608                                2.04
100/010/001  ududuuuu          -18.554                                2.02
100/010/001  uuddduuu          -18.530                                2.02
100/020/001  dddddduuuuuuuudd  -18.483                                2.02
100/010/001  uuddddud          -18.217                                2.03
100/020/001  uuduuudddduddduu  -18.160                                2.02
100/010/001  udddduud          -17.962                                2.02



Our DFT code, HSE06, polymorph S36, the lowest order, run in supercell 101/011/002
Crystal: 64 atoms, lattice volume = 1348.812 Å³
Magnetization: 0.0000 μB (228.0000 up, 228.0000 down)
Absolute magnetization: 32.9639 μB (∫|ρ↑−ρ↓|, with the PAW one-centre terms)
E sigma→0 (E₀):  -85751.769183 eV

Our DFT code, HSE06, polymorph S36, a rival (uddduuuu in 100/010/001), run in supercell 101/011/002
Crystal: 64 atoms, lattice volume = 1348.812 Å³
Magnetization: 8.0000 μB (232.0000 up, 224.0000 down)
Absolute magnetization: 32.9842 μB (∫|ρ↑−ρ↓|, with the PAW one-centre terms)
E sigma→0 (E₀):  -85751.769585 eV

That rival above the lowest order, polymorph S36. It is the closest among the orders that fit one supercell with the lowest, kept their moments before the hybrid and differ from it in the fitted pairs' alignments. The hybrid's difference is rounded to a hundredth of a meV
functional  meV a primitive cell
r²SCAN      0.144
HSE06       -0.200



The lowest order after its own relaxation in r²SCAN+D4, polymorph S36. A supercell has its own k-mesh, so this energy doesn't compare with the primitive cell's
state         atoms  volume (Å³ an atom)  space group  E (eV)        gap (eV)  moments (μB)
lowest order  64     20.706               P1           -85965.95082  2.071     O |m| 0.00 to 0.59


Our DFT code, the lowest of the runs with spin–orbit coupling, polymorph S36. Fully relativistic potentials give this energy a zero of its own
Magnetization: |M| = 0.0000 μB,  M = (-0.0000, +0.0000, +0.0000) μB
E sigma→0 (E₀):  -85905.570205 eV



Our DFT code, high-frequency dielectric response in HSE06, polymorph S36
The run left the spins that it started with, so it sets no share of exact exchange, and the final method is HSE06+D4.

On the structure relaxed in HSE06+D4, polymorph S36 (64 atoms, P1, 21.746 Å³ an atom). The gaps are between the points of a coarse k-mesh, and so are upper limits
method and order          E (eV)        gap (eV)  net moment (μB)  moments (μB)
HSE06+D4, lowest order    -85759.46401  3.577     0.0              O |m| 0.00 to 0.58
HSE06+D4, parallel spins  -85759.39083  3.491     32.0             O |m| 0.00 to 0.58


Starting structure, polymorph S4, as r²SCAN+rVV10 relaxed it
atoms  volume (Å³ an atom)
32     19.900

The state that goes on, after relaxation of the cell and atoms in r²SCAN+D4, polymorph S4
state    atoms  volume (Å³ an atom)  space group  E (eV)       gap (eV)  moments (μB)
start 1  32     20.452               P1           -42982.9681  2.054     O |m| 0.00 to 0.59

The primitive cell to which the supercells and wavevectors below refer, and its spins, polymorph S4
a =   5.5233   0.0088  -0.0220  (Å; length 5.523)
b =   2.7366   7.9585  -0.0475  (Å; length 8.416)
c =   1.0276   0.4559  14.8909  (Å; length 14.933)
element  fractional position   moment (μB)
O        0.4723 0.2557 0.5139  +0.57
O        0.2907 0.6405 0.6728  +0.59
O        0.1322 0.3107 0.3252  +0.57
O        0.4968 0.5299 0.3726  +0.57
O        0.7983 0.4953 0.5543  +0.57
O        0.0111 0.1120 0.5729  +0.57
O        0.4578 0.8499 0.4830  +0.57
O        0.8124 0.9532 0.3293  +0.57

Collinear spin orders in r²SCAN, polymorph S4, with each oxygen molecule as one spin at its centre: the lowest 14 of 57, each against parallel spins in its own supercell (rows of the matrix on the primitive cell)
supercell    spins             above parallel (meV a primitive cell)  gap (eV)
100/011/002  udduudddduudduuu  -35.543                                2.09
100/010/001  udduudud          -34.557                                2.10
100/010/001  udduuddu          -31.146                                2.10
100/011/002  uuduudddduudduuu  -31.035                                2.07
110/020/001  uuduuddudduuduud  -30.849                                2.11
101/010/002  udduuuudduuddudu  -27.543                                2.11
110/020/001  duuududuudddudud  -27.542                                2.11
110/020/001  duuuudduudddduud  -26.834                                2.11
100/020/001  duddduududuuuduu  -26.623                                2.10
100/020/001  uududuudddududdu  -26.373                                2.09
100/020/001  uuddudduddudduud  -26.221                                2.07
110/020/001  duududduudddduuu  -26.104                                2.10
100/010/001  uuuuuddu          -25.026                                2.08
100/010/001  udduduuu          -24.702                                2.08

The order that is called the lowest from here on, polymorph S4
udduudddduudduuu in 100/011/002


Our DFT code, HSE06, polymorph S4, the lowest order, run in supercell 100/011/002
Crystal: 64 atoms, lattice volume = 1308.934 Å³
Magnetization: 0.0000 μB (228.0000 up, 228.0000 down)
Absolute magnetization: 32.9202 μB (∫|ρ↑−ρ↓|, with the PAW one-centre terms)
E sigma→0 (E₀):  -85751.707311 eV

Our DFT code, HSE06, polymorph S4, a rival (udduudud in 100/010/001), run in supercell 100/011/002
Crystal: 64 atoms, lattice volume = 1308.934 Å³
Magnetization: 0.0000 μB (228.0000 up, 228.0000 down)
Absolute magnetization: 32.9240 μB (∫|ρ↑−ρ↓|, with the PAW one-centre terms)
E sigma→0 (E₀):  -85751.708663 eV

That rival above the lowest order, polymorph S4. It is the closest among the orders that fit one supercell with the lowest, kept their moments before the hybrid and differ from it in the fitted pairs' alignments. The hybrid's difference is rounded to a hundredth of a meV
functional  meV a primitive cell
r²SCAN      0.986
HSE06       -0.680

Classical Monte Carlo on the fitted couplings, without anisotropy, polymorph S4. Those that aren't determined keep the damped fit's own values. The order parameter m is the root of the spins' share in their strongest wavevector, and the other columns are the largest cell's. χ is from the net moment's mean square with nothing subtracted, so in a cell with a net moment it grows with the cell
T (K)  m, 384 spins  m, 1536 spins  m, 3072 spins  C (k_B a spin)  χ (μB/T a spin)  net moment / saturation  wavevector
0.801  0.641         0.439          0.533          0.98            0.0114           0.003                    0 0.375 0.25
1.06   0.616         0.417          0.567          1.22            0.0126           0.004                    0 0.375 0
1.41   0.646         0.437          0.376          1.22            0.0138           0.004                    0 0.375 0
1.87   0.600         0.491          0.413          1.05            0.0125           0.005                    0 0.5 0.5
2.31   0.568         0.475          0.485          1.12            0.0123           0.005                    0 0.5 0.25
3.07   0.506         0.426          0.410          0.89            0.0104           0.006                    0 0.5 0.25
4.08   0.430         0.325          0.256          1.21            0.00993          0.006                    0 0.5 0.25
5.04   0.338         0.224          0.168          0.99            0.0104           0.007                    0 0.5 0.25
6.69   0.283         0.165          0.125          0.83            0.0101           0.008                    0 0.5 0.25

Peaks in that Monte Carlo, polymorph S4
spins  peak of m's variance (K)  maximum of smoothed C (K)  its height (k_B a spin)
384    1.03                      4.38                       1.24
1536   2.52                      4.7                        1.28
3072   2.54                      3.54                       1.31
peak of m's variance for 8 sets of couplings drawn from the fit's errors, each cooled through half as many temperatures, 384 spins (K): 1.27, 1.39, 0.78, 1.23, 1.43, 1.46, 0.92, 1.83
their standard deviation (K): 0.33
m at the lowest temperature (0.604 K), from the smallest cell to the largest: 0.597, 0.471, 0.565
the largest cell's strongest wavevector at the 22 temperatures below the peak: 0 0.5 0.25 at 6; 0 0.375 0 at 5; 0 0.375 0.5 at 3; 0 0.375 0.75 at 3; others at 5
its highest m there: 0.591, too low to establish an order with one wavevector

The lowest order after its own relaxation in r²SCAN+D4, polymorph S4. A supercell has its own k-mesh, so this energy doesn't compare with the primitive cell's
state         atoms  volume (Å³ an atom)  space group  E (eV)        gap (eV)  moments (μB)
lowest order  64     20.183               P1           -85966.07251  2.081     O |m| 0.00 to 0.59



Our DFT code, the lowest of the runs with spin–orbit coupling, polymorph S4. Fully relativistic potentials give this energy a zero of its own
Magnetization: |M| = 0.0000 μB,  M = (-0.0000, +0.0000, +0.0000) μB
E sigma→0 (E₀):  -85905.639985 eV

Our DFT code, high-frequency dielectric response in HSE06, polymorph S4
The run left the spins that it started with, so it sets no share of exact exchange, and the final method is HSE06+D4.
